# A search for the full decomposition for F1-1: NaCuAgAuO2

Its self-consistent runs, the preliminary ones and those for corrections included. Energies and band edges depend on the program, functional, cutoff and k-points. VASP's pressures are less well converged than its energies
| Program | Functional | Cutoff (eV) | Cell | Å³/atom | k-points | Energy (eV) | Pressure (GPa) | Largest force (eV/Å) |
| --- | --- | --- | --- | --- | --- | --- | --- | --- |
| VASP | r2scan+rvv10 (spin) | 500 | Ag1Au1 | 17.604 | 24 | −68.32530 |  | 0.0000 |
| VASP | r2scan+rvv10 | 600 | Ag1Au1 | 17.096 | 60 | −68.33997 | −0.060 | 0.0000 |
| VASP | r2scan+rvv10 (spin) | 500 | Ag1Au1 | 17.096 | 120 | −68.32110 |  | 0.0000 |
| VASP | r2scan+rvv10 | 500 | Ag1Au1 | 17.096 | 120 | −68.32110 |  | 0.0000 |
| VASP | r2scan+rvv10 | 600 | Ag1Au1 | 17.096 | 275 | −68.34628 | −0.111 | 0.0000 |
| VASP | r2scan+rvv10 (spin) | 500 | Na1Cu1O2 | 11.529 | 36 | −30.13294 |  | 0.0152 |
| VASP | r2scan+rvv10 | 600 | Na1Cu1O2 | 11.053 | 36 | −30.13879 | −0.179 | 0.0189 |
| VASP | r2scan+rvv10 | 600 | Na1Cu1O2 | 11.053 | 164 | −30.13879 | −0.041 | 0.0183 |
| VASP | r2scan+rvv10 | 600 | Na1Cu1O2 | 11.053 | 134 | −30.13877 | −0.040 | 0.0180 |
| VASP | r2scan+rvv10 (spin) | 500 | Na2Ag2Au2 | 20.322 | 13 | −144.26220 |  | 0.0003 |
| VASP | r2scan+rvv10 | 600 | Na2Ag2Au2 | 20.056 | 18 | −144.29762 | 0.020 | 0.0008 |
| VASP | r2scan+rvv10 (spin) | 500 | Na2Ag2Au2 | 20.056 | 38 | −144.20427 |  | 0.0429 |
| VASP | r2scan+rvv10 | 500 | Na2Ag2Au2 | 20.056 | 38 | −144.20427 |  | 0.0429 |
| VASP | r2scan+rvv10 | 600 | Na2Ag2Au2 | 20.056 | 72 | −144.26105 | 0.049 | 0.0241 |
| VASP | r2scan+rvv10 | 600 | Na2Ag2Au2 | 19.964 | 72 | −144.29778 | 0.027 | 0.0045 |
| VASP | r2scan+rvv10 (spin) | 500 | Na2Ag1Au3 | 20.298 | 17 | −175.29854 |  | 0.0309 |
| VASP | r2scan+rvv10 | 600 | Na2Ag1Au3 | 20.010 | 24 | −175.38490 | 0.001 | 0.0023 |
| VASP | r2scan+rvv10 (spin) | 500 | Na2Ag1Au3 | 20.010 | 57 | −175.27934 |  | 0.0372 |
| VASP | r2scan+rvv10 | 500 | Na2Ag1Au3 | 20.010 | 57 | −175.27934 |  | 0.0372 |
| VASP | r2scan+rvv10 | 600 | Na2Ag1Au3 | 20.010 | 114 | −175.32084 | 0.069 | 0.0373 |
| VASP | r2scan+rvv10 | 600 | Na2Ag1Au3 | 19.870 | 114 | −175.38114 | 0.031 | 0.0017 |
| VASP | r2scan+rvv10 (spin) | 500 | Na2Ag3Au1 | 20.334 | 17 | −113.03326 |  | 0.0055 |
| VASP | r2scan+rvv10 | 600 | Na2Ag3Au1 | 20.198 | 24 | −113.11792 | 0.070 | 0.0019 |
| VASP | r2scan+rvv10 (spin) | 500 | Na2Ag3Au1 | 20.198 | 57 | −113.01487 |  | 0.0187 |
| VASP | r2scan+rvv10 | 500 | Na2Ag3Au1 | 20.198 | 57 | −113.01487 |  | 0.0189 |
| VASP | r2scan+rvv10 | 600 | Na2Ag3Au1 | 20.198 | 116 | −113.07919 | 0.027 | 0.0131 |
| VASP | r2scan+rvv10 | 600 | Na2Ag3Au1 | 20.094 | 116 | −113.12417 | 0.028 | 0.0060 |
| VASP | r2scan+rvv10 (spin) | 500 | Au4Na6 | 23.140 | 9 | −220.07148 |  | 0.0441 |
| VASP | r2scan+rvv10 | 600 | Au4Na6 | 22.083 | 14 | −220.34220 | 0.028 | 0.0109 |
| VASP | r2scan+rvv10 (spin) | 500 | Au4Na6 | 22.083 | 44 | −220.26175 |  | 0.0358 |
| VASP | r2scan+rvv10 | 500 | Au4Na6 | 22.083 | 44 | −220.26175 |  | 0.0373 |
| VASP | r2scan+rvv10 | 600 | Au4Na6 | 22.083 | 67 | −220.30772 | 0.058 | 0.0346 |
| VASP | r2scan+rvv10 (spin) | 500 | Na2Cu1Au3 | 18.651 | 10 | −167.17685 |  | 0.0190 |
| VASP | r2scan+rvv10 | 600 | Na2Cu1Au3 | 18.374 | 13 | −167.09775 | −0.039 | 0.0022 |
| VASP | r2scan+rvv10 (spin) | 500 | Na2Cu1Au3 | 18.374 | 32 | −167.13401 |  | 0.0235 |
| VASP | r2scan+rvv10 | 500 | Na2Cu1Au3 | 18.374 | 32 | −167.13401 |  | 0.0232 |
| VASP | r2scan+rvv10 | 600 | Na2Cu1Au3 | 18.374 | 58 | −167.09912 | −0.262 | 0.0082 |
| VASP | r2scan+rvv10 | 600 | Na2Cu1Au3 | 18.346 | 58 | −167.10797 | −0.008 | 0.0028 |
| VASP | r2scan+rvv10 (spin) | 500 | Na6Au6 | 21.493 | 8 | −320.07813 |  | 0.0501 |
| VASP | r2scan+rvv10 | 600 | Na6Au6 | 21.097 | 8 | −320.19209 | 0.029 | 0.0020 |
| VASP | r2scan+rvv10 (spin) | 500 | Na6Au6 | 21.097 | 21 | −320.04355 |  | 0.1091 |
| VASP | r2scan+rvv10 | 500 | Na6Au6 | 21.097 | 21 | −320.04356 |  | 0.1082 |
| VASP | r2scan+rvv10 | 600 | Na6Au6 | 21.097 | 30 | −319.90344 | 0.639 | 0.1056 |
| VASP | r2scan+rvv10 | 600 | Na6Au6 | 20.771 | 30 | −320.07095 | −0.005 | 0.0027 |

Further known sources of error: the choice of spin order or orbital filling.
